# Adsorption in HSE06 for S52: Sn5PbCO4

Its self-consistent runs, the preliminary ones and those for corrections included. Energies and band edges depend on the cutoff and k-points, and different programs and functionals share no zero. A gap that is reported also takes in k-points off these meshes
| Program | Functional | Cutoff (eV) | Cell | Å³/atom | k-points | Energy (eV) | Band edges on its mesh (eV) | Pressure (GPa) | Largest force (eV/Å) |
| --- | --- | --- | --- | --- | --- | --- | --- | --- | --- |
| Our DFT code | r2scan+rvv10 | 500 | Pb4Sn20C4O16 | 21.189 | 7 | −178495.88803 |  | −0.292 | 0.1402 |
| Our DFT code | r2scan+rvv10 | 500 | Pb4Sn20C4O16 | 21.281 | 26 | −178495.96953 |  | −0.000 | 0.0083 |
| Our DFT code | r2scan+rvv10 | 500 | Pb4Sn20C4O16 | 21.280 | 26 | −178495.96962 |  | −0.001 | 0.0019 |
| Our DFT code | r2scan+rvv10 | 500 | Pb4Sn20C4O16 | 21.320 | 55 | −178495.91208 |  | 0.003 | 0.0088 |
| Our DFT code | r2scan+rvv10 | 500 | Sn20O16C4Pb4 | 39.648 | 11 | −178494.14613 |  | 0.005 | 0.9208 |
| Our DFT code | r2scan+rvv10 | 500 | Sn20O16C4Pb4 | 39.648 | 11 | −178494.17868 |  | 0.003 | 0.9255 |
| Our DFT code | r2scan+rvv10 | 500 | Sn20O16C4Pb4 | 39.648 | 11 | −178494.22077 |  | −0.037 | 0.3636 |
| Our DFT code | r2scan+rvv10 | 500 | Sn20O16C4Pb4H1 | 38.767 | 5 | −178508.87042 |  | −0.027 | 1.2165 |
| Our DFT code | r2scan+rvv10 | 500 | Sn20O16C4Pb4 | 39.648 | 5 | −178494.17233 |  | −0.028 | 0.3559 |
| Our DFT code | r2scan+rvv10 | 500 | Sn20O16C4Pb4H1 | 38.767 | 5 | −178509.33237 |  | 0.084 | 0.9193 |
| Our DFT code | r2scan+rvv10 | 500 | Sn20O16C4Pb4 | 39.648 | 5 | −178494.13196 |  | 0.012 | 0.9233 |
| Our DFT code | r2scan+rvv10 | 500 | Sn20O16C4Pb4H1 | 38.767 | 5 | −178509.38050 |  | 0.127 | 0.9367 |
| Our DFT code | r2scan+rvv10 | 500 | Sn20O16C4Pb4H1 | 38.767 | 5 | −178508.68467 |  | 0.057 | 0.9599 |
| Our DFT code | r2scan+rvv10 | 500 | Sn20O16C4Pb4H1 | 38.767 | 5 | −178509.25371 |  | 0.186 | 0.9291 |
| Our DFT code | r2scan+rvv10 | 500 | Sn20O16C4Pb4H1 | 38.767 | 5 | −178509.35113 |  | −0.170 | 0.8799 |
| Our DFT code | r2scan+rvv10 | 500 | Sn20O16C4Pb4H1 | 38.767 | 7 | −178509.42520 |  | −0.095 | 0.7328 |
| Our DFT code | r2scan+rvv10 | 500 | Sn20O16C4Pb4 | 39.648 | 7 | −178494.22914 |  | −0.033 | 0.3678 |
| Our DFT code | r2scan+rvv10 | 500 | Sn20O16C4Pb4H1 | 38.767 | 7 | −178509.47530 |  | 0.147 | 0.9289 |
| Our DFT code | r2scan+rvv10 | 500 | Sn20O16C4Pb4 | 39.648 | 7 | −178494.18787 |  | 0.007 | 0.9248 |
| Our DFT code | r2scan+rvv10 | 500 | Sn20O16C4Pb4H1 | 38.767 | 7 | −178509.50223 |  | 0.236 | 0.9356 |
| Our DFT code | r2scan+rvv10 | 500 | Sn20O16C4Pb4H1 | 38.767 | 16 | −178509.52580 |  | 0.229 | 0.9408 |
| Our DFT code | r2scan+rvv10 | 500 | Sn20O16C4Pb4 | 39.648 | 16 | −178494.18105 |  | 0.004 | 0.9243 |
| Our DFT code | r2scan+rvv10 | 500 | Sn20O16C4Pb4H1 | 38.767 | 16 | −178509.47407 |  | 0.145 | 0.9287 |
| Our DFT code | r2scan+rvv10 | 500 | Sn20O16C4Pb4 | 39.648 | 7 | −178494.19132 |  | 0.027 | 0.9263 |
| Our DFT code | r2scan+rvv10 | 500 | H2 | 975.000 | 1 | −31.80139 | −10.7587 0.1264 | 0.000 | 0.0089 |
| Our DFT code | hse06+d4 | 420 | Sn20O16C4Pb4 | 39.648 | 5 | −178286.92098 |  |  | 1.3908 |
| Our DFT code | hse06+d4 | 420 | Sn20O16C4Pb4H1 | 38.767 | 5 | −178302.28240 |  |  | 1.4343 |
| Our DFT code | r2scan+rvv10 | 500 | Sn20O16C4Pb4H1 | 38.767 | 5 | −178509.45555 |  |  | 0.9413 |
| Our DFT code | r2scan+rvv10 | 500 | Sn20O16C4Pb4H1 | 38.767 | 16 | −178509.52580 |  |  | 0.9408 |
| Our DFT code | r2scan+rvv10 | 500 | Sn20O16C4Pb4 | 39.648 | 5 | −178494.13196 |  |  | 0.9233 |
| Our DFT code | r2scan+rvv10 | 500 | Sn20O16C4Pb4 | 39.648 | 16 | −178494.18105 |  |  | 0.9243 |
| Our DFT code | hse06+d4 | 420 | Sn20O16C4Pb4H1 | 38.767 | 5 | −178302.15494 |  |  | 1.4002 |
| Our DFT code | r2scan+rvv10 | 500 | Sn20O16C4Pb4H1 | 38.767 | 5 | −178509.40143 |  |  | 0.9316 |
| Our DFT code | r2scan+rvv10 | 500 | Sn20O16C4Pb4H1 | 38.767 | 16 | −178509.47407 |  |  | 0.9287 |
| Our DFT code | hse06+d4 | 420 | H2 | 975.000 | 1 | −31.79663 | −11.5705 −0.0797 |  | 0.1289 |
